# Inelastic neutron scattering: Na4Li4In5Cu5P6, polymorph S25

The nominal charges in Na4Li4In5Cu5P6 are Na +1, Li +1, In +1, Cu +1 and P -3.

Inelastic neutron scattering of polymorph S25: peaks of a powder's coherent one-phonon spectrum at 20 K, from the learned potential's phonons, averaged over Q from 2 to 10 1/Å
A peak is a bin, 0.76 meV wide, that stands over three combined standard errors above the dip between it and any higher one. The search starts after the first bin that lies wholly above 0.1 THz, and at most the ten highest are listed.
| Energy (meV) | THz | S (fm² per meV and atom) | Standard error of S over ten batches of directions |
| --- | --- | --- | --- |
| 2.6 | 0.64 | 0.0605 | ±0.0027 |
| 5.7 | 1.37 | 0.1374 | ±0.0021 |
| 9.5 | 2.29 | 0.1588 | ±0.0025 |
| 14.0 | 3.38 | 0.1111 | ±0.0017 |
| 16.3 | 3.93 | 0.1040 | ±0.0013 |
| 25.3 | 6.13 | 0.0236 | ±0.0005 |
| 27.6 | 6.68 | 0.0304 | ±0.0007 |
| 32.9 | 7.96 | 0.0367 | ±0.0005 |
| 38.2 | 9.24 | 0.0407 | ±0.0007 |
| 39.7 | 9.60 | 0.0367 | ±0.0005 |

Limits and warnings
The bars cover the sampling alone. Incoherent scattering, absorption, scattering by several phonons and the modes' widths are left out, as is which Q and E an instrument can reach.
With the force constants interpolated between the supercell's own wave vectors, S25 has imaginary modes down to 0.21i THz, which are left out of any sum that meets them. At q = (0, −1/2, 1/2) in the conventional cell's reciprocal axes, interpolation gives 0.21i THz, and a supercell that holds that wave vector gives 0.20i THz. So the potential has a weak instability there, and values that hang on the lowest modes are unsure.
For In in S25 46% of the rms force isn't harmonic at 600 K, so that element's motion is rough from there.
No separate long-range electric term is added to the phonons, so the splitting of longitudinal from transverse optical modes is missing at Γ and rough near it.
Neutrons are strongly absorbed by natural In, and that absorption is left out.

Wall time and hardware
The phonons, the pair distributions and the neutron spectra together, in the learned potential, for S25 (48 atoms in the cell): 60 s on one H100 and 20 CPU cores, both shared with up to five other calculations.
